# Charges and bonding: Ge2Bi3Sb3F32, polymorph S6

Calculated with VASP (r²SCAN+rVV10, r²SCAN and HSE06).

The nominal charges in Ge2Bi3Sb3F32 are Ge +4, Bi +3, Sb +5 and F -1.

Charges and bonding of Ge2Bi3Sb3F32 in polymorph S6
Structure: S6 (P1), 40 atoms
Method: Bader basins of the density in r²SCAN with rVV10, by critic2

Bader charges (e) and basin volumes (Å³), as each element's mean (± is the change with lighter settings and to HSE06, and at least 0.01)
Ge: +2.79 ± 0.02, nominal charge +4, volume 5.6
Bi: +2.36 ± 0.04, nominal charge +3, volume 15.9, sites from +2.35 to +2.37
Sb: +3.35 ± 0.02, nominal charge +5, volume 8.4
F: -0.71 ± 0.01, nominal charge -1, volume 15.6, sites from -0.75 to -0.65
Nominal charges are assumed with the formula, for every polymorph alike, and need not be this structure's oxidation states

Hirshfeld charges (e), as each element's mean
Ge +0.66, Bi +0.86, Sb +0.81, F -0.20

Least density on the line between neighbours (e/Å³), as a mean, with their mean distance and the ELF there
Sb–F: 0.91 at 1.90 Å, ELF 0.34
Ge–F: 0.85 at 1.81 Å, ELF 0.29
Bi–F: 0.33 at 2.40 Å, ELF 0.12

Range of the smooth density's electrostatic energy at the nuclei, among each element's sites (eV; not core levels: no exchange, correlation or one-centre terms)
Ge 0.45, Bi 0.14, Sb 0.16, F 1.73

Wall time and hardware
Rough PBE steps, only to start the orbitals (for the charges), in VASP at 600 eV, 40 atoms of S6 (P1), 14 k-points, 210 bands: 563 s on 16 CPU cores (AMD EPYC)
r²SCAN+rVV10, self-consistent (for the charges), in VASP at 600 eV, 40 atoms of S6 (P1), 14 k-points, 210 bands: 707 s on 16 CPU cores (AMD EPYC)
r²SCAN+rVV10, ELF of converged orbitals (for the charges), in VASP at 600 eV, 40 atoms of S6 (P1), 14 k-points, 212 bands: 15 s on 16 CPU cores (AMD EPYC)
Rough PBE steps, only to start the orbitals (for the charges' error bars), in VASP at 500 eV, 40 atoms of S6 (P1), 2 k-points, 210 bands: 24 s on 60 CPU cores (Intel(R) Xeon(R) Processor)
r²SCAN, self-consistent (for the charges' error bars), in VASP at 500 eV, 40 atoms of S6 (P1), 2 k-points, 210 bands: 40 s on 60 CPU cores (Intel(R) Xeon(R) Processor)
HSE06, self-consistent from converged r²SCAN orbitals (for the charges' error bars), in VASP at 500 eV, 40 atoms of S6 (P1), 2 k-points, 210 bands: 182 s on 60 CPU cores (Intel(R) Xeon(R) Processor)
Bader basins in critic2, 40 atoms of S6 (P1), grid 120×128×144: 9.8 s with 16 CPU threads (AMD EPYC)
Hirshfeld charges in critic2, 40 atoms of S6 (P1), grid 120×128×144: 17.2 s with 16 CPU threads (AMD EPYC)
